# Phonons of O1 in DFT: Sr2SnB12O21

Calculated with VASP (r²SCAN+rVV10) and phonopy.

## The displacements

| Run | Atom | Displacement (Å) | Energy above the undisplaced cell (meV) | Restoring force over displacement (eV/Å²) | Electronic steps |
| --- | --- | --- | --- | --- | --- |
| 1 | Sn 1 | 0.0200 −0.0000 −0.0000 | 2.17 | 8.872 | 12 |
| 2 | Sn 1 | −0.0048 0.0194 −0.0000 | 0.86 | 4.602 | 12 |
| 3 | Sn 1 | −0.0048 −0.0040 0.0190 | 1.24 | 6.794 | 13 |
| 4 | B 3 | 0.0200 −0.0000 −0.0000 | 6.34 | 31.636 | 13 |
| 5 | B 3 | −0.0048 0.0194 −0.0000 | 6.54 | 32.525 | 12 |
| 6 | B 3 | −0.0048 −0.0040 0.0190 | 6.00 | 30.213 | 12 |
| 7 | B 5 | 0.0200 −0.0000 −0.0000 | 5.39 | 26.550 | 12 |
| 8 | B 5 | −0.0048 0.0194 −0.0000 | 6.55 | 33.109 | 12 |
| 9 | B 5 | −0.0048 −0.0040 0.0190 | 6.51 | 32.719 | 12 |
| 10 | B 7 | 0.0200 −0.0000 −0.0000 | 6.72 | 33.332 | 13 |
| 11 | B 7 | −0.0048 0.0194 −0.0000 | 6.18 | 30.642 | 12 |
| 12 | B 7 | −0.0048 −0.0040 0.0190 | 4.41 | 22.173 | 12 |
| 13 | B 9 | 0.0200 −0.0000 −0.0000 | 5.13 | 25.230 | 13 |
| 14 | B 9 | −0.0048 0.0194 −0.0000 | 6.40 | 31.749 | 12 |
| 15 | B 9 | −0.0048 −0.0040 0.0190 | 5.61 | 27.922 | 12 |
| 16 | O 11 | 0.0200 −0.0000 −0.0000 | 2.60 | 13.146 | 12 |
| 17 | O 11 | −0.0048 0.0194 −0.0000 | 9.03 | 45.375 | 13 |
| 18 | O 11 | −0.0048 −0.0040 0.0190 | 4.27 | 21.346 | 14 |
| 19 | O 13 | 0.0200 −0.0000 −0.0000 | 5.96 | 30.029 | 12 |
| 20 | O 13 | −0.0048 0.0194 −0.0000 | 3.18 | 15.644 | 13 |
| 21 | O 13 | −0.0048 −0.0040 0.0190 | 6.29 | 31.577 | 13 |
| 22 | O 15 | 0.0200 −0.0000 −0.0000 | 7.34 | 37.150 | 12 |
| 23 | O 15 | −0.0048 0.0194 −0.0000 | 3.00 | 14.794 | 12 |
| 24 | O 15 | −0.0048 −0.0040 0.0190 | 6.86 | 34.509 | 13 |
| 25 | O 17 | 0.0200 −0.0000 −0.0000 | 5.66 | 28.882 | 12 |
| 26 | O 17 | −0.0048 0.0194 −0.0000 | 4.15 | 21.304 | 12 |
| 27 | O 17 | −0.0048 −0.0040 0.0190 | 6.31 | 31.507 | 12 |
| 28 | O 19 | 0.0200 −0.0000 −0.0000 | 3.32 | 16.815 | 12 |
| 29 | O 19 | −0.0048 0.0194 −0.0000 | 6.70 | 33.556 | 13 |
| 30 | O 19 | −0.0048 −0.0040 0.0190 | 2.79 | 13.767 | 12 |
| 31 | O 21 | 0.0200 −0.0000 −0.0000 | 2.51 | 13.160 | 12 |
| 32 | O 21 | −0.0048 0.0194 −0.0000 | 8.82 | 43.979 | 12 |
| 33 | O 21 | −0.0048 −0.0040 0.0190 | 3.25 | 16.142 | 12 |
| 34 | O 23 | 0.0200 −0.0000 −0.0000 | 7.73 | 38.999 | 12 |
| 35 | O 23 | −0.0048 0.0194 −0.0000 | 2.95 | 14.910 | 12 |
| 36 | O 23 | −0.0048 −0.0040 0.0190 | 4.40 | 21.902 | 13 |
| 37 | Sr 25 | 0.0200 −0.0000 −0.0000 | 1.59 | 7.398 | 12 |
| 38 | Sr 25 | −0.0048 0.0194 −0.0000 | 1.01 | 5.093 | 12 |
| 39 | Sr 25 | −0.0048 −0.0040 0.0190 | 1.37 | 7.031 | 12 |
| 40 | B 27 | 0.0200 −0.0000 −0.0000 | 6.68 | 33.330 | 12 |
| 41 | B 27 | −0.0048 0.0194 −0.0000 | 6.11 | 30.467 | 13 |
| 42 | B 27 | −0.0048 −0.0040 0.0190 | 6.09 | 29.919 | 12 |
| 43 | B 29 | 0.0200 −0.0000 −0.0000 | 5.13 | 25.214 | 13 |
| 44 | B 29 | −0.0048 0.0194 −0.0000 | 6.91 | 34.848 | 12 |
| 45 | B 29 | −0.0048 −0.0040 0.0190 | 6.43 | 32.130 | 13 |
| 46 | B 31 | 0.0200 −0.0000 −0.0000 | 6.36 | 31.644 | 12 |
| 47 | B 31 | −0.0048 0.0194 −0.0000 | 6.44 | 31.932 | 13 |
| 48 | B 31 | −0.0048 −0.0040 0.0190 | 5.03 | 24.685 | 12 |
| 49 | B 33 | 0.0200 −0.0000 −0.0000 | 5.41 | 26.542 | 12 |
| 50 | B 33 | −0.0048 0.0194 −0.0000 | 6.19 | 30.492 | 12 |
| 51 | B 33 | −0.0048 −0.0040 0.0190 | 5.89 | 29.102 | 12 |
| 52 | O 35 | 0.0200 −0.0000 −0.0000 | 2.55 | 13.176 | 13 |
| 53 | O 35 | −0.0048 0.0194 −0.0000 | 8.88 | 44.699 | 13 |
| 54 | O 35 | −0.0048 −0.0040 0.0190 | 4.27 | 21.276 | 13 |
| 55 | O 37 | 0.0200 −0.0000 −0.0000 | 5.70 | 28.872 | 12 |
| 56 | O 37 | −0.0048 0.0194 −0.0000 | 3.14 | 15.227 | 12 |
| 57 | O 37 | −0.0048 −0.0040 0.0190 | 6.30 | 31.574 | 13 |
| 58 | O 39 | 0.0200 −0.0000 −0.0000 | 7.73 | 39.038 | 12 |
| 59 | O 39 | −0.0048 0.0194 −0.0000 | 2.92 | 14.468 | 12 |
| 60 | O 39 | −0.0048 −0.0040 0.0190 | 6.79 | 34.260 | 12 |
| 61 | O 41 | 0.0200 −0.0000 −0.0000 | 5.92 | 29.986 | 13 |
| 62 | O 41 | −0.0048 0.0194 −0.0000 | 4.25 | 21.766 | 12 |
| 63 | O 41 | −0.0048 −0.0040 0.0190 | 6.37 | 31.922 | 13 |
| 64 | O 43 | 0.0200 −0.0000 −0.0000 | 3.57 | 17.933 | 12 |
| 65 | O 43 | −0.0048 0.0194 −0.0000 | 6.88 | 34.529 | 12 |
| 66 | O 43 | −0.0048 −0.0040 0.0190 | 3.02 | 15.120 | 13 |
| 67 | O 45 | 0.0200 −0.0000 −0.0000 | 2.58 | 13.106 | 12 |
| 68 | O 45 | −0.0048 0.0194 −0.0000 | 8.94 | 44.737 | 12 |
| 69 | O 45 | −0.0048 −0.0040 0.0190 | 3.37 | 16.730 | 13 |
| 70 | O 47 | 0.0200 −0.0000 −0.0000 | 7.33 | 37.161 | 12 |
| 71 | O 47 | −0.0048 0.0194 −0.0000 | 3.01 | 15.288 | 12 |
| 72 | O 47 | −0.0048 −0.0040 0.0190 | 4.60 | 23.003 | 12 |
| 73 | Sr 49 | 0.0200 −0.0000 −0.0000 | 1.62 | 7.382 | 12 |
| 74 | Sr 49 | −0.0048 0.0194 −0.0000 | 0.98 | 4.870 | 12 |
| 75 | Sr 49 | −0.0048 −0.0040 0.0190 | 1.36 | 7.001 | 13 |
| 76 | B 51 | 0.0200 −0.0000 −0.0000 | 6.46 | 32.105 | 12 |
| 77 | B 51 | −0.0048 0.0194 −0.0000 | 6.34 | 31.559 | 10 |
| 78 | B 51 | −0.0048 −0.0040 0.0190 | 5.96 | 29.992 | 13 |
| 79 | B 53 | 0.0200 −0.0000 −0.0000 | 4.99 | 24.720 | 13 |
| 80 | B 53 | −0.0048 0.0194 −0.0000 | 6.64 | 33.342 | 13 |
| 81 | B 53 | −0.0048 −0.0040 0.0190 | 6.73 | 33.513 | 13 |
| 82 | B 55 | 0.0200 −0.0000 −0.0000 | 6.45 | 32.107 | 12 |
| 83 | B 55 | −0.0048 0.0194 −0.0000 | 6.25 | 31.130 | 13 |
| 84 | B 55 | −0.0048 −0.0040 0.0190 | 5.08 | 24.910 | 12 |
| 85 | B 57 | 0.0200 −0.0000 −0.0000 | 5.00 | 24.732 | 12 |
| 86 | B 57 | −0.0048 0.0194 −0.0000 | 6.05 | 29.996 | 12 |
| 87 | B 57 | −0.0048 −0.0040 0.0190 | 5.88 | 29.236 | 12 |
| 88 | O 59 | 0.0200 −0.0000 −0.0000 | 2.80 | 14.217 | 12 |
| 89 | O 59 | −0.0048 0.0194 −0.0000 | 8.58 | 43.100 | 12 |
| 90 | O 59 | −0.0048 −0.0040 0.0190 | 4.67 | 23.243 | 12 |
| 91 | O 61 | 0.0200 −0.0000 −0.0000 | 5.68 | 28.455 | 12 |
| 92 | O 61 | −0.0048 0.0194 −0.0000 | 3.12 | 15.689 | 12 |
| 93 | O 61 | −0.0048 −0.0040 0.0190 | 6.42 | 32.405 | 13 |
| 94 | O 63 | 0.0200 −0.0000 −0.0000 | 7.56 | 38.137 | 13 |
| 95 | O 63 | −0.0048 0.0194 −0.0000 | 2.78 | 14.044 | 13 |
| 96 | O 63 | −0.0048 −0.0040 0.0190 | 7.08 | 35.651 | 12 |
| 97 | O 65 | 0.0200 −0.0000 −0.0000 | 5.68 | 28.464 | 12 |
| 98 | O 65 | −0.0048 0.0194 −0.0000 | 4.27 | 21.493 | 13 |
| 99 | O 65 | −0.0048 −0.0040 0.0190 | 6.44 | 32.206 | 13 |
| 100 | O 67 | 0.0200 −0.0000 −0.0000 | 3.31 | 16.798 | 13 |
| 101 | O 67 | −0.0048 0.0194 −0.0000 | 6.58 | 33.031 | 12 |
| 102 | O 67 | −0.0048 −0.0040 0.0190 | 2.98 | 14.923 | 13 |
| 103 | O 69 | 0.0200 −0.0000 −0.0000 | 2.80 | 14.223 | 12 |
| 104 | O 69 | −0.0048 0.0194 −0.0000 | 8.59 | 42.916 | 12 |
| 105 | O 69 | −0.0048 −0.0040 0.0190 | 3.52 | 17.634 | 13 |
| 106 | O 71 | 0.0200 −0.0000 −0.0000 | 7.57 | 38.196 | 13 |
| 107 | O 71 | −0.0048 0.0194 −0.0000 | 2.68 | 13.396 | 13 |
| 108 | O 71 | −0.0048 −0.0040 0.0190 | 4.72 | 23.637 | 12 |
| 109 | Sn 1 | −0.0200 0.0000 0.0000 | 1.42 | 9.007 | 12 |
| 110 | Sn 1 | 0.0048 −0.0194 0.0000 | 0.97 | 4.552 | 12 |
| 111 | Sn 1 | 0.0048 0.0040 −0.0190 | 1.43 | 6.484 | 12 |
| 112 | B 3 | −0.0200 0.0000 0.0000 | 6.82 | 34.221 | 12 |
| 113 | B 3 | 0.0048 −0.0194 0.0000 | 6.49 | 32.651 | 13 |
| 114 | B 3 | 0.0048 0.0040 −0.0190 | 6.05 | 30.089 | 12 |
| 115 | B 5 | −0.0200 0.0000 0.0000 | 5.55 | 28.181 | 15 |
| 116 | B 5 | 0.0048 −0.0194 0.0000 | 6.37 | 31.505 | 12 |
| 117 | B 5 | 0.0048 0.0040 −0.0190 | 6.76 | 33.644 | 13 |
| 118 | B 7 | −0.0200 0.0000 0.0000 | 7.15 | 36.025 | 13 |
| 119 | B 7 | 0.0048 −0.0194 0.0000 | 6.36 | 32.106 | 12 |
| 120 | B 7 | 0.0048 0.0040 −0.0190 | 4.70 | 23.457 | 12 |
| 121 | B 9 | −0.0200 0.0000 0.0000 | 5.25 | 26.683 | 12 |
| 122 | B 9 | 0.0048 −0.0194 0.0000 | 6.80 | 34.322 | 13 |
| 123 | B 9 | 0.0048 0.0040 −0.0190 | 5.74 | 28.840 | 12 |
| 124 | O 11 | −0.0200 0.0000 0.0000 | 2.63 | 12.990 | 12 |
| 125 | O 11 | 0.0048 −0.0194 0.0000 | 8.81 | 43.884 | 12 |
| 126 | O 11 | 0.0048 0.0040 −0.0190 | 4.19 | 20.894 | 13 |
| 127 | O 13 | −0.0200 0.0000 0.0000 | 5.79 | 28.666 | 12 |
| 128 | O 13 | 0.0048 −0.0194 0.0000 | 3.10 | 15.756 | 13 |
| 129 | O 13 | 0.0048 0.0040 −0.0190 | 6.20 | 30.856 | 12 |
| 130 | O 15 | −0.0200 0.0000 0.0000 | 6.97 | 34.447 | 12 |
| 131 | O 15 | 0.0048 −0.0194 0.0000 | 2.92 | 14.791 | 12 |
| 132 | O 15 | 0.0048 0.0040 −0.0190 | 6.58 | 32.745 | 12 |
| 133 | O 17 | −0.0200 0.0000 0.0000 | 5.64 | 27.681 | 13 |
| 134 | O 17 | 0.0048 −0.0194 0.0000 | 4.28 | 20.876 | 12 |
| 135 | O 17 | 0.0048 0.0040 −0.0190 | 6.17 | 30.884 | 12 |
| 136 | O 19 | −0.0200 0.0000 0.0000 | 3.41 | 16.791 | 13 |
| 137 | O 19 | 0.0048 −0.0194 0.0000 | 6.53 | 32.654 | 12 |
| 138 | O 19 | 0.0048 0.0040 −0.0190 | 2.73 | 13.774 | 12 |
| 139 | O 21 | −0.0200 0.0000 0.0000 | 2.74 | 13.056 | 12 |
| 140 | O 21 | 0.0048 −0.0194 0.0000 | 8.80 | 44.206 | 13 |
| 141 | O 21 | 0.0048 0.0040 −0.0190 | 3.27 | 16.434 | 12 |
| 142 | O 23 | −0.0200 0.0000 0.0000 | 7.30 | 36.180 | 12 |
| 143 | O 23 | 0.0048 −0.0194 0.0000 | 2.94 | 14.569 | 12 |
| 144 | O 23 | 0.0048 0.0040 −0.0190 | 4.53 | 22.737 | 12 |
| 145 | Sr 25 | −0.0200 0.0000 0.0000 | 1.41 | 7.593 | 12 |
| 146 | Sr 25 | 0.0048 −0.0194 0.0000 | 1.01 | 5.070 | 13 |
| 147 | Sr 25 | 0.0048 0.0040 −0.0190 | 1.43 | 7.000 | 12 |
| 148 | B 27 | −0.0200 0.0000 0.0000 | 7.19 | 36.046 | 13 |
| 149 | B 27 | 0.0048 −0.0194 0.0000 | 6.06 | 30.451 | 12 |
| 150 | B 27 | 0.0048 0.0040 −0.0190 | 5.86 | 29.819 | 12 |
| 151 | B 29 | −0.0200 0.0000 0.0000 | 5.25 | 26.694 | 12 |
| 152 | B 29 | 0.0048 −0.0194 0.0000 | 6.67 | 33.083 | 12 |
| 153 | B 29 | 0.0048 0.0040 −0.0190 | 6.59 | 33.005 | 13 |
| 154 | B 31 | −0.0200 0.0000 0.0000 | 6.81 | 34.218 | 12 |
| 155 | B 31 | 0.0048 −0.0194 0.0000 | 6.59 | 33.222 | 12 |
| 156 | B 31 | 0.0048 0.0040 −0.0190 | 5.08 | 25.904 | 12 |
| 157 | B 33 | −0.0200 0.0000 0.0000 | 5.53 | 28.148 | 13 |
| 158 | B 33 | 0.0048 −0.0194 0.0000 | 6.51 | 32.993 | 14 |
| 159 | B 33 | 0.0048 0.0040 −0.0190 | 5.93 | 30.014 | 12 |
| 160 | O 35 | −0.0200 0.0000 0.0000 | 2.71 | 13.081 | 12 |
| 161 | O 35 | 0.0048 −0.0194 0.0000 | 8.68 | 43.213 | 12 |
| 162 | O 35 | 0.0048 0.0040 −0.0190 | 4.17 | 20.917 | 12 |
| 163 | O 37 | −0.0200 0.0000 0.0000 | 5.62 | 27.731 | 14 |
| 164 | O 37 | 0.0048 −0.0194 0.0000 | 2.98 | 15.363 | 12 |
| 165 | O 37 | 0.0048 0.0040 −0.0190 | 6.18 | 30.783 | 12 |
| 166 | O 39 | −0.0200 0.0000 0.0000 | 7.31 | 36.206 | 12 |
| 167 | O 39 | 0.0048 −0.0194 0.0000 | 2.86 | 14.446 | 12 |
| 168 | O 39 | 0.0048 0.0040 −0.0190 | 6.54 | 32.423 | 13 |
| 169 | O 41 | −0.0200 0.0000 0.0000 | 5.81 | 28.641 | 13 |
| 170 | O 41 | 0.0048 −0.0194 0.0000 | 4.36 | 21.283 | 13 |
| 171 | O 41 | 0.0048 0.0040 −0.0190 | 6.25 | 31.197 | 12 |
| 172 | O 43 | −0.0200 0.0000 0.0000 | 3.61 | 17.949 | 14 |
| 173 | O 43 | 0.0048 −0.0194 0.0000 | 6.75 | 33.697 | 12 |
| 174 | O 43 | 0.0048 0.0040 −0.0190 | 3.00 | 14.986 | 12 |
| 175 | O 45 | −0.0200 0.0000 0.0000 | 2.64 | 13.010 | 12 |
| 176 | O 45 | 0.0048 −0.0194 0.0000 | 9.01 | 45.091 | 13 |
| 177 | O 45 | 0.0048 0.0040 −0.0190 | 3.40 | 17.114 | 12 |
| 178 | O 47 | −0.0200 0.0000 0.0000 | 6.97 | 34.429 | 12 |
| 179 | O 47 | 0.0048 −0.0194 0.0000 | 3.06 | 15.082 | 12 |
| 180 | O 47 | 0.0048 0.0040 −0.0190 | 4.74 | 23.674 | 12 |
| 181 | Sr 49 | −0.0200 0.0000 0.0000 | 1.38 | 7.585 | 12 |
| 182 | Sr 49 | 0.0048 −0.0194 0.0000 | 0.98 | 4.935 | 12 |
| 183 | Sr 49 | 0.0048 0.0040 −0.0190 | 1.41 | 6.963 | 10 |
| 184 | B 51 | −0.0200 0.0000 0.0000 | 6.90 | 34.745 | 12 |
| 185 | B 51 | 0.0048 −0.0194 0.0000 | 6.33 | 31.894 | 13 |
| 186 | B 51 | 0.0048 0.0040 −0.0190 | 6.04 | 29.996 | 12 |
| 187 | B 53 | −0.0200 0.0000 0.0000 | 5.18 | 26.135 | 13 |
| 188 | B 53 | 0.0048 −0.0194 0.0000 | 6.34 | 31.591 | 12 |
| 189 | B 53 | 0.0048 0.0040 −0.0190 | 6.91 | 34.664 | 13 |
| 190 | B 55 | −0.0200 0.0000 0.0000 | 6.91 | 34.749 | 12 |
| 191 | B 55 | 0.0048 −0.0194 0.0000 | 6.44 | 32.330 | 12 |
| 192 | B 55 | 0.0048 0.0040 −0.0190 | 5.11 | 26.076 | 12 |
| 193 | B 57 | −0.0200 0.0000 0.0000 | 5.17 | 26.151 | 12 |
| 194 | B 57 | 0.0048 −0.0194 0.0000 | 6.43 | 32.444 | 12 |
| 195 | B 57 | 0.0048 0.0040 −0.0190 | 5.95 | 29.967 | 13 |
| 196 | O 59 | −0.0200 0.0000 0.0000 | 2.86 | 14.071 | 12 |
| 197 | O 59 | 0.0048 −0.0194 0.0000 | 8.33 | 41.539 | 16 |
| 198 | O 59 | 0.0048 0.0040 −0.0190 | 4.50 | 22.610 | 12 |
| 199 | O 61 | −0.0200 0.0000 0.0000 | 5.48 | 27.339 | 12 |
| 200 | O 61 | 0.0048 −0.0194 0.0000 | 3.16 | 15.721 | 13 |
| 201 | O 61 | 0.0048 0.0040 −0.0190 | 6.36 | 31.533 | 12 |
| 202 | O 63 | −0.0200 0.0000 0.0000 | 7.13 | 35.330 | 12 |
| 203 | O 63 | 0.0048 −0.0194 0.0000 | 2.82 | 13.974 | 12 |
| 204 | O 63 | 0.0048 0.0040 −0.0190 | 6.77 | 33.613 | 12 |
| 205 | O 65 | −0.0200 0.0000 0.0000 | 5.48 | 27.320 | 13 |
| 206 | O 65 | 0.0048 −0.0194 0.0000 | 4.26 | 21.121 | 12 |
| 207 | O 65 | 0.0048 0.0040 −0.0190 | 6.33 | 31.645 | 12 |
| 208 | O 67 | −0.0200 0.0000 0.0000 | 3.41 | 16.764 | 13 |
| 209 | O 67 | 0.0048 −0.0194 0.0000 | 6.52 | 32.489 | 12 |
| 210 | O 67 | 0.0048 0.0040 −0.0190 | 2.94 | 14.703 | 13 |
| 211 | O 69 | −0.0200 0.0000 0.0000 | 2.86 | 14.075 | 13 |
| 212 | O 69 | 0.0048 −0.0194 0.0000 | 8.64 | 43.349 | 12 |
| 213 | O 69 | 0.0048 0.0040 −0.0190 | 3.65 | 18.160 | 12 |
| 214 | O 71 | −0.0200 0.0000 0.0000 | 7.13 | 35.333 | 12 |
| 215 | O 71 | 0.0048 −0.0194 0.0000 | 2.64 | 13.216 | 12 |
| 216 | O 71 | 0.0048 0.0040 −0.0190 | 4.89 | 24.391 | 12 |

## The run that the report quotes

```
DAV:   7    -0.739285376915E+03    0.21759E-03   -0.17214E-03  8264   0.444E-01    0.286E-01
DAV:   8    -0.739285326395E+03    0.50520E-04   -0.28699E-04  8208   0.123E-01    0.760E-02
DAV:   9    -0.739285288573E+03    0.37822E-04   -0.31133E-05  6456   0.233E-02    0.626E-02
DAV:  10    -0.739285280245E+03    0.83276E-05   -0.62732E-06  4472   0.329E-02    0.259E-02
DAV:  11    -0.739285261788E+03    0.18458E-04   -0.69901E-06  4384   0.177E-02    0.643E-03
DAV:  12    -0.739285264882E+03   -0.30942E-05   -0.19275E-06  3536   0.188E-02    0.857E-04
DAV:  13    -0.739285263690E+03    0.11915E-05   -0.15406E-06  3488   0.127E-02
   1 F= -.73928526E+03 E0= -.73928526E+03  d E =-.106095E-32
```

```
  FREE ENERGIE OF THE ION-ELECTRON SYSTEM (eV)
  ---------------------------------------------------
  free  energy   TOTEN  =      -739.28526369 eV

  energy  without entropy=     -739.28526369  energy(sigma->0) =     -739.28526369
 POSITION                                       TOTAL-FORCE (eV/Angst)
 -----------------------------------------------------------------------------------
      0.10305      3.53143      4.39633         0.000250      0.167616     -0.033619
      4.33699      3.53125      4.39578         0.009233      0.003527     -0.001896
     -1.91739      3.84286      5.85877        -0.009568      0.020066      0.021464
      2.31655      3.84268      5.85823         0.015684      0.013453      0.012234
     -2.04267      6.47699      5.57123         0.013188      0.006909     -0.026017
      2.19127      6.47681      5.57069        -0.025521      0.007957     -0.007817
      0.19589      6.14699      4.09147        -0.044838      0.314414      0.067344
      4.42983      6.14681      4.09092        -0.004250      0.009988      0.002017
      0.07383      6.97465      1.57731         0.015128     -0.000746      0.027403
      4.30778      6.97447      1.57677         0.001186      0.000243      0.000854
     -1.92123      7.30509      3.05722         0.008712     -0.024211      0.018877
      2.31272      7.30491      3.05668        -0.036774     -0.007845     -0.000212
      0.10260      1.41012      2.75958        -0.012123     -0.035754     -0.032307
      4.33654      1.40994      2.75904         0.004765     -0.010241     -0.000108
      2.31579      1.09844      1.29725         0.002242     -0.012189     -0.006544
      6.54974      1.09826      1.29671        -0.005959     -0.006413     -0.009170
      0.08678      0.12128      7.21350         0.004700     -0.012193      0.000799
      4.32072      0.12110      7.21296         0.002046     -0.008328     -0.002413
      0.20692      2.24790      0.26353        -0.002301     -0.005397     -0.004294
      4.44086      2.24772      0.26299         0.000984     -0.005625     -0.001762
     -2.02979      3.04701      8.35951         0.002010      0.013121      0.003956
      2.20415      3.04683      8.35897         0.007589      0.005495      0.002287
      0.20770      2.69337      6.89254        -0.011430     -0.009987      0.013490
      4.44164      2.69319      6.89200         0.000841     -0.001346      0.001346
      0.38063      4.80416      3.70933         0.064740     -0.919673     -0.000107
      4.61939      4.78457      3.70880         0.000823     -0.008521     -0.001981
      0.81877      3.53889      5.77383        -0.004529      0.022668     -0.061469
      5.05271      3.53871      5.77328         0.002997     -0.003532     -0.003142
     -1.30957      3.37601      4.66181         0.050319      0.006302     -0.037553
      2.92437      3.37583      4.66127        -0.013560     -0.001709     -0.004905
     -1.31117      6.47992      4.19036        -0.078582      0.068502      0.023685
      2.92277      6.47974      4.18981         0.013335      0.002643      0.001317
      0.59771     -1.00521      6.45083         0.000929      0.006918      0.007744
      4.83165     -1.00539      6.45029         0.009196      0.004379      0.005591
     -1.69702      5.21497      6.22273         0.003622     -0.013333      0.001595
      2.53692      5.21478      6.22219         0.005682     -0.013667      0.001522
      0.80252      6.63457      5.28028         0.025205      0.051940      0.058518
      5.03646      6.63439      5.27974        -0.009638      0.000082      0.006079
      0.41985      8.23659      0.92557         0.001342      0.011250     -0.007399
      4.65379      8.23641      0.92503         0.003598      0.005705      0.000950
      0.80572      6.97188      2.95819         0.036141      0.110950     -0.049821
      5.03966      6.97170      2.95765        -0.001449     -0.002547     -0.004340
     -1.31489      6.81781      1.86825        -0.008525      0.001811     -0.010192
      2.91905      6.81763      1.86770         0.005936     -0.005132     -0.007996
      0.81783      1.40179      1.38189        -0.001781      0.009867      0.007894
      5.05178      1.40161      1.38135         0.002279      0.006457      0.001110
      0.62160      2.47089      3.57764        -0.001239      0.156727      0.025258
      4.85554      2.47071      3.57710         0.003262      0.003564      0.002328
      0.38479      0.15697      3.44704         0.001240      0.036770      0.000826
      4.61873      0.15679      3.44650         0.010142      0.013833      0.002785
      2.92383      1.56547      2.49395        -0.004938      0.008857      0.004054
      7.15777      1.56529      2.49340         0.007874      0.009149      0.010105
      0.39805      1.33489      6.47527         0.003184      0.008961     -0.006351
      4.63199      1.33471      6.47472         0.003076      0.002621     -0.003288
      2.92162      1.92532      0.17287        -0.001621      0.004347      0.002068
      7.15557      1.92514      0.17233         0.000850      0.002436      0.004232
     -1.32563      0.04781      7.46746        -0.003112      0.002747      0.000026
      2.90831      0.04763      7.46692        -0.003320      0.002471      0.000446
     -1.31135      3.01599      6.98299         0.002316     -0.001620     -0.008871
      2.92259      3.01581      6.98245        -0.005167      0.000207     -0.004390
      0.59733      5.94590      0.70595         0.003576     -0.008390     -0.010135
      4.83127      5.94572      0.70541         0.002682     -0.003641     -0.002664
      0.39799      3.60612      0.68055         0.004396     -0.000401      0.008865
      4.63193      3.60594      0.68001         0.000355      0.002795      0.004674
      0.79179      3.12009      8.10520        -0.004607     -0.001383     -0.005554
      5.02574      3.11991      8.10466        -0.003079     -0.002021      0.000487
      2.31201      0.75489      4.97015         0.002648     -0.021499      0.001151
      6.54595      0.75471      4.96961        -0.010631     -0.011994      0.000782
      2.31221      4.18785      2.18503        -0.014465      0.016671      0.003178
      6.54615      4.18766      2.18449        -0.010282      0.011142     -0.002856
     -0.16188      5.84050      7.78193        -0.014246      0.003865     -0.001359
      4.07206      5.84032      7.78138        -0.012766     -0.000086      0.001190
 -----------------------------------------------------------------------------------
    total drift:                               -0.000946     -0.001765      0.006398
```

## Frequencies at the wave vectors that the supercell holds, in THz

(0.500, 0.000, 0.000): 1.21 2.90 3.02 3.20 3.62 3.75 3.83 3.99 4.31 5.54 5.67 5.82 6.35 6.50 6.60 6.85 7.40 7.66 8.09 8.48 9.09 9.27 9.92 10.01 10.18 10.40 10.75 10.84 11.37 11.43 11.98 12.51 12.73 13.18 13.42 13.46 14.23 14.32 14.37 14.55 14.59 15.27 15.87 15.95 16.07 16.33 16.80 16.92 17.11 17.34 17.84 17.99 18.26 18.46 18.56 18.73 19.30 19.53 19.75 20.31 20.49 20.57 20.70 20.80 20.95 21.10 22.27 22.39 22.55 22.70 23.52 23.68 24.40 24.45 24.64 25.11 25.76 25.79 26.17 26.45 27.44 27.46 27.68 28.81 29.28 29.51 29.82 30.69 30.86 31.08 31.32 31.71 32.20 32.49 32.76 33.18 33.80 34.01 34.31 34.73 34.86 35.18 35.65 36.10 36.13 36.33 36.43 36.81

Further known sources of error: the phonons' missing dipole–dipole term.
